# Searches of neighbouring compositions: KRbAgSn3F9

DFT here is VASP in r²SCAN+rVV10. “The potential” is a learned interatomic potential.

KRbAgSn4F11, as DFT relaxed it:
P1; a 7.091, b 8.910, c 10.374, α 77.3, β 79.4, γ 89.5
K 0.646 0.061 0.020
K 0.158 0.306 0.000
Rb 0.655 0.565 0.007
Rb 0.149 0.818 0.979
Ag 0.903 0.048 0.504
Ag 0.385 0.560 0.502
Sn 0.214 0.973 0.323
Sn 0.716 0.242 0.322
Sn 0.601 0.388 0.683
Sn 0.583 0.893 0.682
Sn 0.758 0.748 0.327
Sn 0.186 0.471 0.316
Sn 0.078 0.163 0.682
Sn 0.055 0.653 0.678
F 0.986 0.854 0.740
F 0.071 0.756 0.277
F 0.374 0.722 0.718
F 0.471 0.111 0.303
F 0.896 0.484 0.288
F 0.651 0.157 0.733
F 0.744 0.644 0.714
F 0.261 0.312 0.729
F 0.145 0.263 0.267
F 0.821 0.984 0.264
F 0.327 0.021 0.702
F 0.899 0.383 0.698
F 0.525 0.416 0.282
F 0.426 0.812 0.312
F 0.269 0.030 0.122
F 0.794 0.280 0.122
F 0.994 0.103 0.881
F 0.034 0.560 0.873
F 0.769 0.773 0.128
F 0.263 0.546 0.117
F 0.529 0.360 0.882
F 0.553 0.857 0.881
Rb has 8 or 10 F at 2.67–3.16 Å; K has 8 or 9 F at 2.59–3.09 Å; Ag has 4 F at 2.62–3.03 Å; Sn has 3 or 4 F at 1.99–2.38 Å.

The relaxation of KRbAgSn4F11 on the coarser k-mesh, printed by the script:
step   energy/eV  volume/Å³  force/(eV/Å)  pressure/GPa  cycles
   1  -431.57178    654.013        0.6164           0.9      24
   2  -431.59009    641.008        0.6224         1.432      20
   3  -431.68947    640.014        0.1409         0.054      19
   4  -431.69943    638.012        0.1991        -0.156      19
   5  -431.70898    635.659        0.2957        -0.132      23
   6  -431.73579    632.072        0.3658         -0.19      22
   7   -431.7476    628.299        0.2229         0.171      17
   8  -431.76454    627.959         0.169         0.108      17
   9  -431.76247    626.697        0.2213         0.157      19
  10  -431.74665    633.922        0.4408        -0.076      32
  11  -431.77642     628.25        0.3522        -0.016      19
  12  -431.77807    628.123        0.3447         0.056      26
  13  -431.78823    628.087        0.1265         0.019      17
  14  -431.78798     627.24        0.1815         0.023      19
  15  -431.79386     627.69        0.0796         0.068      35
  16   -431.7925    626.909        0.1477         0.013      17
  17  -431.79768    627.644        0.0466          0.05      32
  18  -431.79976    627.644        0.0383         0.049      17
  19  -431.77521    640.277        0.0614        -0.636      33
  20  -431.80091    628.332        0.0174        -0.043      21

VASP's OSZICAR for KRbAgSn4F11, on the final 4×3×3 k-mesh:
       N       E                     dE             d eps       ncg     rms          rms(c)
DAV:   1    -0.431748175010E+03   -0.43175E+03   -0.65390E+00 13900   0.332E+01    0.134E+01
DAV:   2    -0.431779584616E+03   -0.31410E-01   -0.97632E-01 16150   0.994E+00    0.124E+01
DAV:   3    -0.431903389924E+03   -0.12381E+00   -0.11804E+00 16150   0.128E+01    0.219E+01
DAV:   4    -0.431798882413E+03    0.10451E+00   -0.60075E-01 16020   0.120E+01    0.317E+00
DAV:   5    -0.431807749893E+03   -0.88675E-02   -0.97535E-02 16340   0.198E+00    0.498E+00
DAV:   6    -0.431807995269E+03   -0.24538E-03   -0.18683E-02 16340   0.137E+00    0.212E+00
DAV:   7    -0.431807653500E+03    0.34177E-03   -0.56666E-03 16290   0.486E-01    0.326E-01
DAV:   8    -0.431807684404E+03   -0.30904E-04   -0.26496E-03 16340   0.357E-01    0.431E-01
DAV:   9    -0.431807728105E+03   -0.43701E-04   -0.14622E-03 16340   0.209E-01    0.396E-01
DAV:  10    -0.431807748433E+03   -0.20328E-04   -0.90004E-04 15350   0.175E-01    0.310E-01
DAV:  11    -0.431807837575E+03   -0.89142E-04   -0.61796E-04 14540   0.137E-01    0.230E-02
DAV:  12    -0.431807859576E+03   -0.22000E-04   -0.34305E-04 11630   0.114E-01    0.334E-02
DAV:  13    -0.431807876816E+03   -0.17240E-04   -0.19769E-04  9870   0.768E-02    0.263E-02
DAV:  14    -0.431807886913E+03   -0.10097E-04   -0.12549E-04  9440   0.712E-02    0.977E-03
DAV:  15    -0.431807904159E+03   -0.17246E-04   -0.70975E-05  8750   0.552E-02    0.463E-02
DAV:  16    -0.431807907926E+03   -0.37665E-05   -0.40486E-05  7790   0.475E-02
   1 F= -.43180791E+03 E0= -.43180791E+03  d E =-.645446E-20

KRbAg2Sn4F12, as DFT relaxed it:
Cc; a 43.884, b 5.466, c 5.730, α 90.0, β 96.6, γ 90.0
K 4a 0.562 0.250 0.979
Rb 4a 0.812 0.723 0.234
Ag 4a 0.939 0.505 0.855
Ag 4a 0.684 0.510 0.594
Sn 4a 0.738 0.267 0.111
Sn 4a 0.992 0.730 0.349
Sn 4a 0.632 0.271 0.612
Sn 4a 0.886 0.268 0.360
F 4a 0.985 0.925 0.016
F 4a 0.892 0.078 0.693
F 4a 0.608 0.553 0.801
F 4a 0.732 0.078 0.777
F 4a 0.780 0.855 0.617
F 4a 0.761 0.446 0.423
F 4a 0.533 0.636 0.847
F 4a 0.591 0.868 0.115
F 4a 0.844 0.858 0.854
F 4a 0.863 0.447 0.048
F 4a 0.640 0.927 0.443
F 4a 0.515 0.054 0.660
Rb has 8 F at 2.73–3.01 Å; K has 8 F at 2.53–2.91 Å; Ag has 5 or 6 F at 3.06–3.66 Å; Sn has 5 F at 1.96–2.22 Å; Ag–Sn contacts of 2.64 Å.

The relaxation of KRbAg2Sn4F12 on the coarser k-mesh, printed by the script:
step   energy/eV  volume/Å³  force/(eV/Å)  pressure/GPa  cycles
   1  -480.80946    685.245        0.4265         1.573      17
   2  -480.78276    671.622        0.4351         2.252      18
   3  -480.92026     687.09        0.1306         0.127      32
   4  -480.92511    682.897        0.0882         -0.12      20
   5  -480.91425    680.737        0.2004        -0.187      21
   6  -480.93907    683.996        0.0623        -0.083      15
   7  -480.93719    684.365        0.0619          0.01      31
   8  -480.94336    683.562        0.0228         0.093      19
   9   -481.1639    683.562        0.0936        -0.241      27
  10  -481.13051    669.969        0.0921         0.498      23
  11  -481.17498    682.538        0.0214          0.03      28

VASP's OSZICAR for KRbAg2Sn4F12, on the final 4×4×1 k-mesh:
       N       E                     dE             d eps       ncg     rms          rms(c)
DAV:   1    -0.481190386080E+03   -0.48119E+03   -0.10149E+01  8864   0.268E+01    0.274E+01
DAV:   2    -0.481154571468E+03    0.35815E-01   -0.84327E-01  9664   0.125E+01    0.186E+01
DAV:   3    -0.481176162094E+03   -0.21591E-01   -0.30880E-01  9680   0.423E+00    0.553E+00
DAV:   4    -0.481174610643E+03    0.15515E-02   -0.76255E-02  9272   0.386E+00    0.373E+00
DAV:   5    -0.481175779550E+03   -0.11689E-02   -0.20096E-02  9648   0.830E-01    0.317E+00
DAV:   6    -0.481175869970E+03   -0.90420E-04   -0.65316E-03  9680   0.598E-01    0.271E+00
DAV:   7    -0.481175755351E+03    0.11462E-03   -0.33512E-03  9680   0.400E-01    0.102E+00
DAV:   8    -0.481174708278E+03    0.10471E-02   -0.24194E-03  9608   0.423E-01    0.183E+00
DAV:   9    -0.481174876228E+03   -0.16795E-03   -0.10900E-03  9680   0.179E-01    0.883E-01
DAV:  10    -0.481174895038E+03   -0.18810E-04   -0.52851E-04  8384   0.165E-01    0.514E-01
DAV:  11    -0.481174928891E+03   -0.33853E-04   -0.45694E-04  9368   0.128E-01    0.506E-02
DAV:  12    -0.481174944957E+03   -0.16066E-04   -0.22837E-04  6784   0.112E-01    0.502E-02
DAV:  13    -0.481174942427E+03    0.25299E-05   -0.12964E-04  5864   0.657E-02    0.800E-03
DAV:  14    -0.481174957248E+03   -0.14821E-04   -0.75569E-05  4936   0.695E-02    0.756E-03
DAV:  15    -0.481174962052E+03   -0.48037E-05   -0.46761E-05  4544   0.495E-02
   1 F= -.48117496E+03 E0= -.48117496E+03  d E =-.937550E-35

The lowest states of the two searches for K2Rb2Ag2Sn5F16, in the potential:
group  atoms  Å³/atom  meV/atom
P1        54    18.46       0.0
P1        54    18.96       0.5
P1        54    18.40       0.8
P1        54    18.54       0.8
P1        54    18.50       0.9
P1        54    18.66       0.9
P1        27    18.09       3.4
P1        27    18.27       3.7
P1        54    18.01       4.3
P1        27    17.93       4.5
P1        27    17.92       4.7
P1        54    18.10       4.9

The lowest of them:
P1; a 8.669, b 10.701, c 11.766, α 71.1, β 89.3, γ 75.5
K 0.323 0.574 0.815
K 0.021 0.628 0.569
K 0.683 0.410 0.634
K 0.318 0.573 0.314
Rb 0.957 0.355 0.887
Rb 0.037 0.619 0.063
Rb 0.672 0.408 0.136
Rb 0.951 0.352 0.389
Ag 0.398 0.061 0.398
Ag 0.807 0.963 0.819
Ag 0.401 0.069 0.886
Ag 0.806 0.959 0.321
Sn 0.366 0.817 0.965
Sn 0.024 0.969 0.640
Sn 0.750 0.740 0.798
Sn 0.266 0.241 0.173
Sn 0.605 0.184 0.955
Sn 0.371 0.806 0.475
Sn 0.023 0.972 0.140
Sn 0.751 0.735 0.304
Sn 0.257 0.254 0.670
Sn 0.594 0.188 0.463
F 0.500 0.743 0.830
F 0.184 0.788 0.887
F 0.806 0.167 0.051
F 0.780 0.580 0.947
F 0.417 0.622 0.059
F 0.133 0.088 0.013
F 0.719 0.649 0.684
F 0.024 0.335 0.158
F 0.989 0.643 0.789
F 0.294 0.407 0.204
F 0.899 0.915 0.028
F 0.589 0.382 0.890
F 0.242 0.342 0.997
F 0.209 0.806 0.622
F 0.520 0.216 0.117
F 0.762 0.169 0.334
F 0.502 0.730 0.341
F 0.191 0.765 0.405
F 0.797 0.166 0.557
F 0.787 0.576 0.455
F 0.438 0.615 0.578
F 0.128 0.084 0.507
F 0.711 0.645 0.190
F 0.012 0.339 0.652
F 0.987 0.639 0.290
F 0.260 0.426 0.698
F 0.900 0.906 0.532
F 0.589 0.384 0.391
F 0.235 0.344 0.493
F 0.209 0.812 0.117
F 0.510 0.244 0.616
F 0.772 0.177 0.825
Rb has 9 or 10 F at 2.67–3.31 Å; K has 8 F at 2.56–3.05 Å; Ag has 1 or 2 F at 2.24–2.74 Å; Sn has 3 or 4 F at 1.95–2.38 Å; Ag–Sn contacts of 2.63–2.68 Å.

The lowest states of the two searches for KRbAgSn4F11, in the potential:
group  atoms  Å³/atom  meV/atom
P1        36    18.17       0.0
P3        18    16.92       0.9
P3        36    16.97       1.8
P1        36    16.97       1.9
P-1       36    17.39       3.1
P3        18    17.07       3.4
P1        36    17.39       4.3
P1        36    18.54       4.3
P1        36    17.33       4.8
P1        36    18.78       4.9
P-1       36    17.48       5.0
P1        18    18.84       5.6

The lowest of them:
P1; a 7.140, b 9.128, c 10.431, α 76.1, β 82.5, γ 87.0
K 0.642 0.055 0.006
K 0.157 0.308 0.000
Rb 0.659 0.559 0.009
Rb 0.144 0.819 0.978
Ag 0.981 0.098 0.479
Ag 0.325 0.547 0.520
Sn 0.230 0.959 0.321
Sn 0.723 0.202 0.311
Sn 0.587 0.395 0.685
Sn 0.547 0.893 0.684
Sn 0.790 0.739 0.322
Sn 0.218 0.467 0.308
Sn 0.067 0.171 0.693
Sn 0.036 0.659 0.683
F 0.969 0.863 0.718
F 0.093 0.775 0.267
F 0.342 0.728 0.731
F 0.479 0.095 0.312
F 0.938 0.508 0.278
F 0.636 0.171 0.715
F 0.740 0.648 0.713
F 0.236 0.314 0.740
F 0.172 0.277 0.257
F 0.811 0.979 0.255
F 0.296 0.023 0.741
F 0.875 0.379 0.703
F 0.543 0.387 0.279
F 0.432 0.796 0.339
F 0.286 0.024 0.125
F 0.790 0.263 0.116
F 0.979 0.108 0.884
F 0.024 0.571 0.877
F 0.770 0.769 0.128
F 0.285 0.553 0.116
F 0.529 0.358 0.881
F 0.557 0.852 0.880
Rb has 8 or 10 F at 2.72–3.06 Å; K has 8 F at 2.58–3.02 Å; Ag has 3 F at 2.66–3.20 Å; Sn has 3 or 4 F at 1.96–2.30 Å; Ag–Sn contacts of 2.63–2.69 Å.

The lowest states of the two searches for KRb2Ag2Sn5F15, in the potential:
group  atoms  Å³/atom  meV/atom
P1        50    17.77       0.0
P1        50    17.88       0.3
P1        50    17.75       0.9
P1        50    17.75       0.9
P1        50    17.75       0.9
P1        50    17.81       0.9
P1        50    18.10       2.3
P1        50    17.89       2.6
P1        50    17.89       2.6
P1        50    18.06       4.1
P1        50    18.73       4.7
P1        50    17.96       4.8

The lowest of them:
P1; a 10.140, b 10.187, c 10.346, α 67.8, β 68.4, γ 68.7
K 0.898 0.436 0.135
K 0.870 0.659 0.415
Rb 0.892 0.193 0.914
Rb 0.108 0.958 0.256
Rb 0.103 0.202 0.480
Rb 0.128 0.733 0.981
Ag 0.485 0.327 0.454
Ag 0.616 0.871 0.769
Ag 0.376 0.528 0.618
Ag 0.519 0.062 0.943
Sn 0.373 0.563 0.258
Sn 0.890 0.888 0.693
Sn 0.099 0.510 0.701
Sn 0.627 0.817 0.139
Sn 0.402 0.812 0.536
Sn 0.677 0.105 0.342
Sn 0.334 0.052 0.798
Sn 0.666 0.347 0.588
Sn 0.321 0.294 0.043
Sn 0.594 0.583 0.856
F 0.403 0.651 0.043
F 0.159 0.656 0.272
F 0.685 0.017 0.197
F 0.148 0.226 0.194
F 0.016 0.703 0.803
F 0.377 0.761 0.259
F 0.636 0.615 0.139
F 0.600 0.747 0.354
F 0.848 0.183 0.199
F 0.311 0.396 0.179
F 0.840 0.727 0.135
F 0.966 0.690 0.593
F 0.559 0.889 0.540
F 0.287 0.918 0.714
F 0.825 0.423 0.422
F 0.038 0.409 0.608
F 0.830 0.932 0.410
F 0.352 0.994 0.386
F 0.811 0.158 0.549
F 0.198 0.242 0.842
F 0.926 0.468 0.862
F 0.070 0.922 0.540
F 0.672 0.222 0.791
F 0.321 0.180 0.598
F 0.705 0.485 0.671
F 0.433 0.513 0.853
F 0.948 0.982 0.796
F 0.171 0.983 0.962
F 0.640 0.399 0.004
F 0.165 0.459 0.970
Rb has 7 or 8 F at 2.63–3.10 Å; K has 7 or 8 F at 2.53–2.98 Å; Ag has 1 F at 2.35–2.64 Å; Sn has 3 or 4 F at 1.95–2.33 Å; Ag–Sn contacts of 2.65–2.69 Å.

The lowest states of the two searches for K2RbAg2Sn5F15, in the potential:
group  atoms  Å³/atom  meV/atom
P1        50    17.15       0.0
P1        50    17.28       0.3
P1        50    17.30       1.2
P1        50    17.19       1.6
P1        50    17.36       1.7
P1        50    17.13       2.9
P1        50    17.77      11.8
P1        50    17.85      12.0
P1        50    17.98      14.3
P1        50    17.93      14.6
P1        50    17.86      14.7
P1        50    17.72      15.0

The lowest of them:
P1; a 5.553, b 5.703, c 27.346, α 95.5, β 95.8, γ 90.0
K 0.365 0.118 0.212
K 0.183 0.436 0.824
K 0.865 0.618 0.212
K 0.656 0.919 0.823
Rb 0.070 0.327 0.608
Rb 0.554 0.834 0.608
Ag 0.222 0.191 0.407
Ag 0.518 0.555 0.017
Ag 0.204 0.691 0.407
Ag 0.516 0.055 0.018
Sn 0.485 0.322 0.491
Sn 0.401 0.738 0.325
Sn 0.328 0.497 0.100
Sn 0.243 0.920 0.935
Sn 0.167 0.822 0.710
Sn 0.022 0.821 0.491
Sn 0.940 0.238 0.325
Sn 0.790 0.997 0.100
Sn 0.707 0.419 0.935
Sn 0.683 0.331 0.728
F 0.615 0.057 0.337
F 0.227 0.495 0.166
F 0.914 0.110 0.946
F 0.951 0.738 0.762
F 0.944 0.872 0.559
F 0.107 0.935 0.287
F 0.990 0.678 0.089
F 0.498 0.690 0.898
F 0.414 0.201 0.676
F 0.228 0.548 0.526
F 0.504 0.743 0.259
F 0.534 0.801 0.138
F 0.799 0.362 0.868
F 0.750 0.534 0.673
F 0.683 0.634 0.483
F 0.738 0.557 0.337
F 0.956 0.995 0.166
F 0.047 0.607 0.945
F 0.435 0.594 0.758
F 0.816 0.132 0.483
F 0.773 0.243 0.259
F 0.621 0.302 0.138
F 0.080 0.864 0.869
F 0.897 0.059 0.680
F 0.633 0.374 0.559
F 0.197 0.435 0.287
F 0.118 0.178 0.089
F 0.415 0.189 0.898
F 0.292 0.074 0.765
F 0.314 0.049 0.526
Rb has 7 F at 2.68–3.07 Å; K has 7 or 8 F at 2.55–2.89 Å; Ag has 6 to 8 F at 3.10–3.74 Å; Sn has 4 or 5 F at 1.94–2.36 Å; Ag–Sn contacts of 2.63–2.64 Å.

The lowest states of the two searches for K2Rb2AgSn5F15, in the potential:
group  atoms  Å³/atom  meV/atom
P21       50    19.83       0.0
P1        50    19.80       0.4
P1        50    19.79       0.4
P1        50    19.75       0.7
P1        50    19.77       0.8
P1        50    19.74       1.2
P-1       50    19.38       4.0
P1        50    19.36       4.2
P1        50    19.59       4.9
P1        50    19.47       5.1
P1        50    19.51       5.3
P1        50    18.86       5.3

The lowest of them:
P1; a 5.918, b 9.202, c 18.468, α 99.7, β 90.0, γ 90.0
K 0.077 0.168 0.171
K 0.577 0.332 0.329
K 0.574 0.651 0.678
K 0.075 0.849 0.822
Rb 0.560 0.472 0.124
Rb 0.061 0.027 0.375
Rb 0.054 0.385 0.724
Rb 0.554 0.115 0.776
Ag 0.427 0.739 0.986
Ag 0.926 0.760 0.514
Sn 0.619 0.008 0.004
Sn 0.118 0.492 0.496
Sn 0.061 0.563 0.276
Sn 0.560 0.938 0.224
Sn 0.545 0.552 0.869
Sn 0.045 0.948 0.631
Sn 0.078 0.752 0.077
Sn 0.578 0.749 0.423
Sn 0.576 0.263 0.585
Sn 0.077 0.237 0.915
F 0.841 0.408 0.226
F 0.341 0.092 0.274
F 0.336 0.610 0.792
F 0.836 0.890 0.708
F 0.932 0.980 0.051
F 0.432 0.520 0.449
F 0.750 0.709 0.073
F 0.249 0.791 0.427
F 0.261 0.118 0.649
F 0.762 0.382 0.851
F 0.292 0.408 0.235
F 0.792 0.093 0.265
F 0.547 0.357 0.692
F 0.047 0.143 0.808
F 0.327 0.075 0.911
F 0.826 0.425 0.589
F 0.068 0.875 0.174
F 0.567 0.625 0.326
F 0.824 0.129 0.646
F 0.325 0.371 0.854
F 0.600 0.925 0.370
F 0.101 0.576 0.131
F 0.826 0.039 0.916
F 0.325 0.460 0.584
F 0.636 0.223 0.030
F 0.134 0.277 0.469
F 0.023 0.450 0.366
F 0.522 0.050 0.134
F 0.777 0.633 0.804
F 0.277 0.868 0.696
Rb has 5 or 11 F at 2.65–3.22 Å; K has 7 F at 2.59–2.89 Å; Ag has 1 F at 2.54 Å; Sn has 3 or 4 F at 1.96–2.35 Å; Ag–Sn contacts of 2.63–2.69 Å.

The lowest states of the two searches for KRbAg2Sn4F12, in the potential:
group  atoms  Å³/atom  meV/atom
C2/c      40    17.13       0.0
Cc        40    17.00       0.4
P1        40    16.89       0.4
C2        40    16.72       1.4
P1        40    16.73       1.7
P1        40    17.18       1.9
P1        20    16.80       9.0
P1        40    16.81      10.3
C2        20    16.92      10.5
P1        20    16.49      15.7
P1        20    17.78      20.2
P1        20    17.49      20.7

The lowest of them:
Cc; a 43.659, b 5.427, c 5.810, α 90.0, β 95.4, γ 90.0
K 4a 0.562 0.250 0.983
Rb 4a 0.812 0.724 0.232
Ag 4a 0.939 0.506 0.850
Ag 4a 0.685 0.504 0.612
Sn 4a 0.738 0.269 0.117
Sn 4a 0.992 0.729 0.360
Sn 4a 0.632 0.271 0.605
Sn 4a 0.886 0.269 0.346
F 4a 0.985 0.940 0.042
F 4a 0.892 0.064 0.665
F 4a 0.609 0.553 0.805
F 4a 0.732 0.063 0.799
F 4a 0.780 0.856 0.613
F 4a 0.761 0.448 0.419
F 4a 0.533 0.636 0.849
F 4a 0.591 0.863 0.116
F 4a 0.844 0.856 0.849
F 4a 0.863 0.448 0.044
F 4a 0.639 0.940 0.423
F 4a 0.515 0.053 0.660
Rb has 8 F at 2.73–2.98 Å; K has 8 F at 2.54–2.90 Å; Ag has 10 F at 3.22–3.77 Å; Sn has 5 F at 1.94–2.23 Å; Ag–Sn contacts of 2.62 Å.
